# Phonons of Ag2Se in DFT: K3AgSe2O6

Calculated with VASP (r²SCAN+rVV10) and phonopy.

## The displacements

| Run | Atom | Displacement (Å) | Energy above the undisplaced cell (meV) | Restoring force over displacement (eV/Å²) | Electronic steps |
| --- | --- | --- | --- | --- | --- |
| 1 | Se 1 | 0.0000 −0.0137 0.0146 | 1.09 | 5.726 | 9 |
| 2 | Se 1 | 0.0000 −0.0137 −0.0146 | 0.93 | 5.604 | 9 |
| 3 | Se 1 | 0.0157 0.0124 0.0000 | 0.98 | 4.827 | 9 |
| 4 | Ag 17 | 0.0000 −0.0137 0.0146 | 0.59 | 3.244 | 9 |
| 5 | Ag 17 | 0.0000 −0.0137 −0.0146 | 0.35 | 2.301 | 9 |
| 6 | Ag 17 | 0.0157 0.0124 0.0000 | 0.38 | 1.901 | 9 |
| 7 | Ag 21 | 0.0000 −0.0137 0.0146 | 0.63 | 2.499 | 9 |
| 8 | Ag 21 | 0.0000 −0.0137 −0.0146 | 0.49 | 3.208 | 9 |
| 9 | Ag 21 | 0.0157 0.0124 0.0000 | 0.78 | 3.800 | 9 |
| 10 | Se 1 | 0.0000 0.0137 −0.0146 | 1.20 | 5.716 | 9 |
| 11 | Se 1 | 0.0000 0.0137 0.0146 | 1.32 | 5.659 | 9 |
| 12 | Se 1 | −0.0157 −0.0124 0.0000 | 0.96 | 4.893 | 9 |
| 13 | Ag 17 | 0.0000 0.0137 −0.0146 | 0.68 | 3.169 | 9 |
| 14 | Ag 17 | 0.0000 0.0137 0.0146 | 0.55 | 2.261 | 9 |
| 15 | Ag 17 | −0.0157 −0.0124 0.0000 | 0.38 | 1.939 | 9 |
| 16 | Ag 21 | 0.0000 0.0137 −0.0146 | 0.38 | 2.643 | 9 |
| 17 | Ag 21 | 0.0000 0.0137 0.0146 | 0.78 | 3.146 | 9 |
| 18 | Ag 21 | −0.0157 −0.0124 0.0000 | 0.71 | 3.668 | 9 |

## The run that the report quotes

```
DAV:   3    -0.832975060588E+03    0.63819E-02   -0.12903E-01 17832   0.105E+00    0.105E+00
DAV:   4    -0.832970904420E+03    0.41562E-02   -0.37069E-02 16600   0.921E-01    0.209E-01
DAV:   5    -0.832970426661E+03    0.47776E-03   -0.38104E-03 17216   0.351E-01    0.913E-02
DAV:   6    -0.832970437238E+03   -0.10577E-04   -0.11292E-03 19456   0.851E-02    0.421E-02
DAV:   7    -0.832970465986E+03   -0.28747E-04   -0.73339E-05 15480   0.430E-02    0.216E-02
DAV:   8    -0.832970504763E+03   -0.38777E-04   -0.34280E-05 14880   0.165E-02    0.257E-03
DAV:   9    -0.832970504831E+03   -0.68656E-07   -0.28461E-06  7272   0.772E-03
   1 F= -.83297050E+03 E0= -.83296732E+03  d E =-.637192E-02
```

```
  FREE ENERGIE OF THE ION-ELECTRON SYSTEM (eV)
  ---------------------------------------------------
  free  energy   TOTEN  =      -832.97050483 eV

  energy  without entropy=     -832.96413292  energy(sigma->0) =     -832.96731887
 POSITION                                       TOTAL-FORCE (eV/Angst)
 -----------------------------------------------------------------------------------
      3.91526     -0.05594     -1.23034        -0.009649      0.073162     -0.084722
      8.37088     -0.04228     -1.24495         0.006874     -0.008257     -0.004743
      3.91526     -7.07990     -1.24495         0.007046     -0.010271     -0.003184
      8.37088     -0.04228      6.27838         0.006698     -0.008455     -0.004906
      0.54036     -3.56109     -2.51672        -0.008211     -0.009700      0.005272
      4.99598     -3.56109     -2.51672        -0.004781     -0.015106      0.000387
      0.54036    -10.59870     -2.51672        -0.005202     -0.010492      0.005997
      4.99598     -3.56109      5.00661        -0.012058     -0.024355      0.009238
      1.68745    -10.51414      1.24495         0.007609      0.010015      0.005570
      6.14307      3.56109      1.24495         0.005713      0.008486      0.004270
      1.68745     -3.47653      1.24495         0.003937      0.002714      0.007383
      6.14307     -3.47653      1.24495         0.010168      0.004494      0.009218
      2.76817     -6.99533     -5.00661        -0.010883      0.009484      0.006200
      7.22379      0.04228      2.51672        -0.005595      0.006748     -0.004842
      2.76817     -6.99533      2.51672        -0.001693      0.009598      0.005785
      7.22379      0.04228     -5.00661        -0.005941      0.005275     -0.003457
      0.05778     -8.94154      2.79886         0.005110     -0.005601     -0.001371
      4.51340     -1.90393     -4.72447         0.007082     -0.006011      0.000535
      0.05778     -8.94154     -4.72447         0.005217     -0.004444     -0.002533
      4.51340     -1.90393      2.79886         0.006222     -0.006600      0.000144
      3.03099     -4.35522     -4.11915        -0.001521     -0.001222     -0.009339
      7.48661      2.68239      3.40418        -0.001002     -0.000718     -0.008401
      3.03099     -4.35522      3.40418        -0.001308     -0.001852     -0.007932
      7.48661     -4.35522      3.40418         0.000008     -0.000253     -0.009705
      2.17003     -5.13369     -0.96281        -0.006002      0.006416      0.000033
      6.62565     -5.13369     -0.96281        -0.005839      0.006807     -0.001383
      2.17003     -5.13369      6.56052         0.006887     -0.010631     -0.005276
      6.62565      1.90393     -0.96281        -0.007177      0.006187     -0.003208
      0.80318     -6.20120     -3.40418        -0.000793      0.000471      0.009283
      5.25880     -6.20120     -3.40418        -0.000506      0.000939      0.008649
      0.80318     -6.20120      4.11915        -0.001031      0.000672      0.010850
      5.25880      0.83641     -3.40418        -0.021597     -0.005222      0.035966
      3.65244     -2.68239     -0.35749        -0.005782     -0.021444     -0.000995
      8.10806     -2.68239     -0.35749         0.001969     -0.000647     -0.008686
      3.65244     -9.72001     -0.35749         0.000008      0.000170     -0.008759
      8.10806      4.35522     -0.35749         0.002402     -0.000422     -0.009058
      4.39784      1.61488      0.96281        -0.003449     -0.001200      0.003167
      8.85346      1.61488      0.96281        -0.006164     -0.004781      0.001138
      4.39784     -5.42274      0.96281        -0.004602     -0.005427      0.000255
      8.85346     -5.42274      0.96281        -0.007034     -0.005367      0.000836
      1.42463     -7.87403      0.35749         0.001053     -0.002530      0.007445
      5.88025     -7.87403      0.35749         0.000792      0.000646      0.009346
      1.42463     -0.83641      0.35749        -0.001640     -0.001383      0.009311
      5.88025     -0.83641      0.35749         0.030092     -0.006396      0.031913
      2.28559     -1.61488     -2.79886         0.005530      0.005980     -0.006617
      6.74121     -1.61488     -2.79886         0.005423      0.006662      0.000606
      2.28559     -8.65249     -2.79886         0.006162      0.007115     -0.000664
      6.74121     -1.61488      4.72447         0.007459      0.006747      0.000983
 -----------------------------------------------------------------------------------
    total drift:                                0.002263     -0.004662     -0.000118
```

## Frequencies at the wave vectors that the supercell holds, in THz

(0.500, 0.000, 0.000): 0.58 0.58 1.08 1.08 1.30 1.30 1.49 1.49 1.58 1.58 1.67 1.67 2.01 2.01 2.22 2.22 2.37 2.37 2.71 2.71 3.09 3.09 3.35 3.35 3.66 3.66 3.84 3.84 4.80 4.80 5.17 5.17 5.38 5.38 5.56 5.56

(−0.250, 0.500, 0.500): 0.72 0.72 0.86 0.86 1.24 1.24 1.27 1.27 1.64 1.64 1.72 1.72 2.09 2.09 2.23 2.23 2.48 2.48 2.53 2.53 3.10 3.10 3.12 3.12 4.14 4.14 4.18 4.18 4.66 4.66 4.84 4.84 5.34 5.34 5.36 5.36
